# Excerpts of the DFT runs: LiLaYGe3Se9Cl

Calculated with VASP (r²SCAN+rVV10).

The nominal charges in LiLaYGe3Se9Cl are Li +1, La +3, Y +3, Ge +4, Se -2 and Cl -1.

VASP, the last line of OSZICAR for every state that had DFT:
polymorph F1, state F1-1, 64 atoms: 1 F= -.97691801E+03 E0= -.97691801E+03  d E =-.427780E-40
    E0 / atoms = -976.91801 / 64 = -15.26434 eV
polymorph F1, state F1-4, 64 atoms: 1 F= -.97687399E+03 E0= -.97687399E+03  d E =-.271872E-44
    E0 / atoms = -976.87399 / 64 = -15.26366 eV
polymorph F2, state F2-1, 64 atoms: 1 F= -.97686092E+03 E0= -.97686092E+03  d E =-.127519E-26
    E0 / atoms = -976.86092 / 64 = -15.26345 eV
polymorph F2, state F2-4, 64 atoms: 1 F= -.97684349E+03 E0= -.97684349E+03  d E =-.579120E-38
    E0 / atoms = -976.84349 / 64 = -15.26318 eV
polymorph F3, state F3-1, 64 atoms: 1 F= -.97683240E+03 E0= -.97683240E+03  d E =-.687695E-32
    E0 / atoms = -976.83240 / 64 = -15.26301 eV
polymorph S14, state S14, 64 atoms: 1 F= -.97681231E+03 E0= -.97681231E+03  d E =-.358913E-44
    E0 / atoms = -976.81231 / 64 = -15.26269 eV
polymorph F3, state F3-5, 64 atoms: 1 F= -.97678223E+03 E0= -.97678223E+03  d E =-.159840E-12
    E0 / atoms = -976.78223 / 64 = -15.26222 eV
polymorph S19, state S19, 64 atoms: 1 F= -.97676785E+03 E0= -.97676785E+03  d E =-.346258E-37
    E0 / atoms = -976.76785 / 64 = -15.26200 eV
polymorph S23, state S23, 64 atoms: 1 F= -.97675833E+03 E0= -.97675833E+03  d E =-.706250E-38
    E0 / atoms = -976.75833 / 64 = -15.26185 eV
polymorph S33, state S33, 64 atoms: 1 F= -.97672468E+03 E0= -.97672468E+03  d E =-.971882E-13
    E0 / atoms = -976.72468 / 64 = -15.26132 eV
polymorph S14, state S35, 64 atoms: 1 F= -.97672282E+03 E0= -.97672282E+03  d E =-.150421E-40
    E0 / atoms = -976.72282 / 64 = -15.26129 eV
polymorph S38, state S38, 64 atoms: 1 F= -.97672277E+03 E0= -.97672277E+03  d E =-.113511E-22
    E0 / atoms = -976.72277 / 64 = -15.26129 eV
polymorph F1, state F1-14, 64 atoms: 1 F= -.97671262E+03 E0= -.97671262E+03  d E =-.591952E-34
    E0 / atoms = -976.71262 / 64 = -15.26113 eV
polymorph F1, state F1-SQS, 64 atoms: 1 F= -.97669232E+03 E0= -.97669232E+03  d E =-.117084E-15
    E0 / atoms = -976.69232 / 64 = -15.26082 eV
polymorph S38, state S49, 64 atoms: 1 F= -.97668167E+03 E0= -.97668167E+03  d E =-.343856E-35
    E0 / atoms = -976.68167 / 64 = -15.26065 eV
polymorph F3, state F3-17, 64 atoms: 1 F= -.97666010E+03 E0= -.97666010E+03  d E =-.308802E-30
    E0 / atoms = -976.66010 / 64 = -15.26031 eV
polymorph F2, state F2-15, 64 atoms: 1 F= -.97665187E+03 E0= -.97665187E+03  d E =-.114525E-36
    E0 / atoms = -976.65187 / 64 = -15.26019 eV
polymorph S38, state S93, 64 atoms: 1 F= -.97662989E+03 E0= -.97662989E+03  d E =-.411347E-34
    E0 / atoms = -976.62989 / 64 = -15.25984 eV
polymorph F2, state F2-39, 64 atoms: 1 F= -.97647844E+03 E0= -.97647844E+03  d E =-.236988E-36
    E0 / atoms = -976.47844 / 64 = -15.25748 eV
polymorph F1, state F1-27, 64 atoms: 1 F= -.97646254E+03 E0= -.97646254E+03  d E =-.784315E-36
    E0 / atoms = -976.46254 / 64 = -15.25723 eV
polymorph F3, state F3-42, 64 atoms: 1 F= -.97643318E+03 E0= -.97643318E+03  d E =-.616592E-15
    E0 / atoms = -976.43318 / 64 = -15.25677 eV
polymorph S556, state S556, 16 atoms: 1 F= -.24408943E+03 E0= -.24408943E+03  d E =-.602933E-11
    E0 / atoms = -244.08943 / 16 = -15.25559 eV
polymorph S972, state S972, 16 atoms: 1 F= -.24396505E+03 E0= -.24396505E+03  d E =-.401766E-21
    E0 / atoms = -243.96505 / 16 = -15.24782 eV
polymorph S790, state S790, 48 atoms: 1 F= -.73185115E+03 E0= -.73185115E+03  d E =-.144424E-15
    E0 / atoms = -731.85115 / 48 = -15.24690 eV
polymorph S648, state S648, 48 atoms: 1 F= -.73184597E+03 E0= -.73184597E+03  d E =-.179618E-25
    E0 / atoms = -731.84597 / 48 = -15.24679 eV
polymorph S779, state S779, 48 atoms: 1 F= -.73184134E+03 E0= -.73184134E+03  d E =-.555324E-33
    E0 / atoms = -731.84134 / 48 = -15.24669 eV
polymorph S898, state S898, 48 atoms: 1 F= -.73173106E+03 E0= -.73173106E+03  d E =-.105762E-20
    E0 / atoms = -731.73106 / 48 = -15.24440 eV
polymorph S800, state S800, 48 atoms: 1 F= -.73170445E+03 E0= -.73170445E+03  d E =-.676361E-20
    E0 / atoms = -731.70445 / 48 = -15.24384 eV
polymorph S915, state S925, 32 atoms: 1 F= -.48777992E+03 E0= -.48777992E+03  d E =-.366001E-40
    E0 / atoms = -487.77992 / 32 = -15.24312 eV
The same for the competing phases that are in no reaction up to 1200 K:
ClLaSe, 12 atoms: 1 F= -.22779079E+03 E0= -.22779079E+03  d E =-.279177E-26
    E0 / atoms = -227.79079 / 12 = -18.98257 eV
La3Se6Y, 40 atoms: 1 F= -.86416746E+03 E0= -.86416746E+03  d E =-.800576E-22
    E0 / atoms = -864.16746 / 40 = -21.60419 eV
    E0 / atoms = -295.10544 / 14 = -21.07896 eV
ClLi (a lone molecule), 2 atoms: 1 F= -.11703143E+02 E0= -.11703143E+02  d E =-.400575E-47
    E0 / atoms = -11.70314 / 2 = -5.85157 eV

VASP's OSZICAR for state F1-1:
       N       E                     dE             d eps       ncg     rms          rms(c)
DAV:   1    -0.977917077654E+03   -0.97792E+03   -0.20445E+01  8552   0.236E+01    0.750E+00
DAV:   2    -0.977072310916E+03    0.84477E+00   -0.37939E+00 10000   0.107E+01    0.592E+00
DAV:   3    -0.976946123878E+03    0.12619E+00   -0.84644E-01  9968   0.357E+00    0.517E+00
DAV:   4    -0.976928839037E+03    0.17285E-01   -0.19879E-01 10192   0.187E+00    0.190E+00
DAV:   5    -0.976902774661E+03    0.26064E-01   -0.19557E-01  9928   0.158E+00    0.674E-01
DAV:   6    -0.976908641346E+03   -0.58667E-02   -0.51143E-02 10064   0.806E-01    0.100E+00
DAV:   7    -0.976909806704E+03   -0.11654E-02   -0.80274E-03 10392   0.327E-01    0.737E-01
DAV:   8    -0.976912415989E+03   -0.26093E-02   -0.32875E-03 10144   0.227E-01    0.172E-01
DAV:   9    -0.976912957974E+03   -0.54199E-03   -0.76769E-04  9496   0.121E-01    0.734E-02
DAV:  10    -0.976913992594E+03   -0.10346E-02   -0.50602E-04  7176   0.711E-02    0.881E-02
DAV:  11    -0.976915679407E+03   -0.16868E-02   -0.72839E-04  6592   0.761E-02    0.171E-02
DAV:  12    -0.976916742288E+03   -0.10629E-02   -0.55820E-04  6296   0.675E-02    0.235E-02
DAV:  13    -0.976917622088E+03   -0.87980E-03   -0.61347E-04  6736   0.578E-02    0.257E-02
DAV:  14    -0.976917839450E+03   -0.21736E-03   -0.13874E-04  5976   0.528E-02    0.108E-02
DAV:  15    -0.976917936911E+03   -0.97460E-04   -0.54627E-05  5344   0.333E-02    0.487E-03
DAV:  16    -0.976917994178E+03   -0.57268E-04   -0.48395E-05  5360   0.341E-02    0.602E-03
DAV:  17    -0.976918006895E+03   -0.12716E-04   -0.96544E-06  4272   0.302E-02
   1 F= -.97691801E+03 E0= -.97691801E+03  d E =-.427780E-40

VASP's OUTCAR for state F1-1, positions and forces, with the atoms in the order Li Li Li Li Cl Cl Cl Cl Ge Ge Ge Ge Ge Ge Ge Ge Ge Ge Ge Ge Se Se Se Se Se Se Se Se Se Se Se Se Se Se Se Se Se Se Se Se Se Se Se Se Se Se Se Se Se Se Se Se Se Se Se Se Y Y Y Y La La La La:
 POSITION                                       TOTAL-FORCE (eV/Angst)
 -----------------------------------------------------------------------------------
      0.51314      0.46824      5.02553         0.009358      0.000387      0.016362
      9.97565      1.54899      6.47839         0.000730     -0.020199      0.020302
      6.51968      2.83700      6.51489         0.008888      0.004901      0.003582
      0.50855      0.47024      7.95991         0.004535      0.020547     -0.004922
     12.22899      2.19472      6.49255        -0.006725     -0.005689      0.001015
      7.04437      9.51271      6.50363         0.004573     -0.003943     -0.005719
     16.42344     10.61832      8.41373         0.007194     -0.001186     -0.001376
     16.42436     10.60722      4.59587         0.003831     -0.000793      0.000835
      3.25494      5.59534      8.40036         0.002994      0.021468     -0.011458
      3.25078      5.59199      4.63176         0.003711      0.021504      0.010599
     11.81642     10.79811      8.45872        -0.014827     -0.006329     -0.003914
     11.81257     10.79681      4.57695        -0.012230     -0.001337      0.000891
      9.34713      5.12797     12.26503         0.001875     -0.005068      0.001092
      9.42742      5.08519      8.42691         0.005078     -0.011475      0.008245
      3.25691      5.64967      0.76581         0.011298      0.014587      0.009167
      3.26246      5.65094     12.26554         0.010944      0.013564     -0.010754
     11.78834     10.80467      0.77225        -0.023603      0.010745      0.001409
     11.79322     10.80501     12.26263        -0.021784      0.011376     -0.004303
      9.42390      5.08879      4.60629         0.007306     -0.008732     -0.013033
      9.34157      5.12787      0.76813         0.002085     -0.005185     -0.001762
     13.31079     10.49320      2.65409         0.018726      0.005662      0.006162
      2.49125      4.29592      6.51803         0.024444     -0.040934     -0.000890
      8.45115      6.36522     14.19296        -0.004201      0.003101     -0.000498
      8.48261      6.35433     10.31313        -0.003653      0.015146     -0.008174
      2.82678      4.18184      2.70755        -0.026981     -0.006086     -0.006801
     13.34097     10.58781      6.51585         0.027038      0.000062     -0.002718
     14.21867      7.68795      4.62557         0.010857     -0.004408      0.003937
     14.22142      7.69047      8.40932         0.010913     -0.004641     -0.004744
      5.48196      6.22440      8.33086        -0.001589     -0.000051     -0.009290
      5.54074      6.05387     12.22185        -0.007683      0.015390      0.002432
      8.48299      2.98936      4.65109         0.005312      0.003832      0.000241
      8.48798      2.98648      8.37217         0.005555      0.005577      0.002340
     11.74088      5.22816      4.47072        -0.003920     -0.013548      0.003796
     11.74447      5.22571      8.56322        -0.005513     -0.014433     -0.004995
     10.47265      8.89105      8.42142        -0.002130      0.010805      0.004255
     10.40835      8.92002     12.28122         0.005134      0.003278      0.004350
      4.71696      1.95843      4.70471        -0.011078     -0.003543      0.003096
      4.72120      1.95977      8.32514        -0.010755     -0.003324     -0.001168
     13.31525     10.49135     10.38031         0.018760      0.008309     -0.005719
      2.80513      4.20272     14.19212        -0.032011     -0.008864     -0.001226
      8.89079      6.50906      6.51817        -0.042074      0.000437     -0.000031
      8.47585      6.35436      2.71994        -0.002448      0.014536      0.008632
      2.83215      4.18388     10.32388        -0.027016     -0.005758      0.006076
     13.27956     10.51957     14.19398         0.018996     -0.008538      0.000076
     14.26399      7.72792     12.26176         0.015757     -0.003063      0.000217
     14.25961      7.72728      0.77367         0.015402     -0.002812     -0.001735
      5.53517      6.05306      0.80781        -0.008049      0.015325     -0.003644
      5.47837      6.22028      4.69853        -0.001891     -0.001498      0.008216
      8.36096      3.03756     12.21327         0.018991     -0.004644      0.000779
      8.35568      3.03711      0.81593         0.019112     -0.003756     -0.002066
     11.67046      5.32229     12.29648        -0.005508     -0.014192     -0.008923
     11.66496      5.32229      0.73909        -0.005668     -0.014160      0.008023
     10.40348      8.91970      0.75509         0.005279      0.003072     -0.005694
     10.47062      8.88929      4.61605        -0.005493      0.011819     -0.007794
      4.71838      2.00694     12.19442        -0.005793     -0.026622     -0.000091
      4.71195      2.00579      0.83318        -0.005216     -0.026115      0.000751
     12.04445      7.49096     10.38111         0.002038      0.005507     -0.000277
     11.96677      7.25752      6.51830        -0.001695      0.014581     -0.001065
     12.04089      7.49188      2.65392         0.002174      0.004808      0.000318
     12.06284      7.49794     14.19411         0.008988      0.004002      0.000943
      6.19419      3.86935     10.15316        -0.004309      0.003196      0.006414
     16.55786      8.60742      6.51383         0.000289      0.002717     -0.001429
      6.18700      3.86780      2.87436        -0.005335      0.003737     -0.007896
      6.17077      3.82392     14.19090        -0.008984      0.006948     -0.000441
 -----------------------------------------------------------------------------------
    total drift:                                0.010586     -0.000814      0.007087
